# Thermal expansion and heat capacity: Ca9Ge4Kr5O27, polymorph S36

The nominal charges in Ca9Ge4Kr5O27 are Ca +2, Ge +4, Kr +4 and O -2.

The phonons here are calculated in the learned interatomic potential that was used for the structure search.

## Polymorph S36

The structure (P1, 45 atoms) was taken from DFT and relaxed again in the learned potential, since phonons need a structure at rest in the forces that are used. Its volume went from 17.942 to 18.977 Å³ per atom, a change of 5.8%, and the furthest that an atom moved within the cell was 1.549 Å. The conventional cell is then a = 5.778, b = 8.298 and c = 18.495 Å, with α = 103.0°, β = 98.2° and γ = 91.4°.

The force constants come from moving each of the 45 atoms of the primitive cell by ±0.02 Å along three axes, in a supercell of 2115 atoms whose shortest repeat is 36.7 Å. On a mesh of 12×8×4 wave vectors, which avoids Γ, the frequencies reach 48.19 THz and average 9.45 THz. As interpolated, the lowest is imaginary, at 0.22i THz, and the 0.03% of the modes that are imaginary or under 0.1 THz are left out of every sum.

The softest interpolated modes were calculated again in supercells that hold their wave vectors, which are given in the conventional cell's reciprocal axes.

| q | Atoms in the supercell | Lowest mode as interpolated (THz) | Calculated directly (THz) |
| --- | --- | --- | --- |
| (1/2, 1/2, 0) | 90 | 0.21i | 0.07i |

The harmonic modes give the following.

| T (K) | Heat capacity at a fixed cell (J/(K mol of atoms)) | Vibrational entropy (J/(K mol of atoms)) |
| --- | --- | --- |
| 50 | 7.19 | 6.55 |
| 100 | 11.97 | 13.11 |
| 150 | 15.16 | 18.61 |
| 200 | 17.32 | 23.29 |
| 250 | 18.87 | 27.33 |
| 300 | 20.01 | 30.87 |
| 350 | 20.87 | 34.02 |
| 400 | 21.53 | 36.86 |
| 450 | 22.05 | 39.42 |
| 500 | 22.47 | 41.77 |
| 600 | 23.08 | 45.92 |
| 700 | 23.49 | 49.51 |
| 800 | 23.79 | 52.67 |
| 900 | 24.00 | 55.48 |
| 1000 | 24.16 | 58.02 |

As a test, six supercells were drawn from the harmonic phonons' own distribution of displacements, with zero-point motion. This is the rms force that the harmonic constants miss in them, as a share of the whole, at the first of 100, 300 and 600 K where it passes 40%. The test's supercell is smaller than the phonons', and has harmonic constants of its own. A large share need not shift an element's mean frequency much.

| T (K) | All atoms of S36 | O | Ca | Ge | Kr |
| --- | --- | --- | --- | --- | --- |
| 100 | 83% | 88% | 23% | 19% | 65% |

Polymorph S36's thermal expansion couldn't be calculated. To first order, warming to 300 K would strain it by 2.6% in the mean and 7.8% along one direction, and that theory is used only up to 1.7% and 3%. On the 12×8×4 mesh that gives the expansion, which can miss softer modes between its points, its lowest interpolated branch reaches 0.22i THz, and so soft a branch can make the strains from warming far too large. For these phonons DFT's structure of S36 was relaxed afresh in the learned potential, which changed it by 5.8% in volume and up to 1.55 Å in an atom's place. The phonons are those of the result, which can differ from the search's structure too. With the force constants interpolated between the supercell's own wave vectors, S36 has imaginary modes down to 0.22i THz, which are left out of any sum that meets them. At q = (1/2, 1/2, 0) in the conventional cell's reciprocal axes, interpolation gives 0.21i THz, and a supercell that holds that wave vector gives 0.07i THz. That is too slight to show an instability. The potential has no spins, so magnetic order, its heat capacity and its coupling to the lattice are left out. In S36 83% of the rms force at 100 K isn't harmonic, so its values at that temperature and above are rough. No separate long-range electric term is added to the phonons, so the splitting of longitudinal from transverse optical modes is missing at Γ and rough near it. Values above room temperature assume that the phase survives.




Relaxed in the learned potential, S36 has the same structure as S5, with no atom over 0.01 Å from its counterpart. So these values
  are that one structure's, and can't tell those polymorphs apart.

Further known sources of error: the form of the fit or interpolation.